# Powder patterns and thermal motion: Sr3V5F26, polymorph S33

DFT here is VASP in r²SCAN+rVV10.

The nominal charges in Sr3V5F26 are Sr +2, V +4 and F -1.

Conventional cell of polymorph S33 at 300 K, from DFT's static cell and the learned potential's expansion by zero-point and thermal motion together
| Space group | a (Å) | b | c | α (°) | β | γ |
| --- | --- | --- | --- | --- | --- | --- |
| P1 | 5.359 | 9.027 | 10.424 | 108.4 | 91.4 | 101.8 |

Its highest X-ray peaks from 2θ = 3.1° to 70°, simulated for a wavelength of 1.5406 Å and lines 0.12° wide, each given by the reflection that adds the most at its top
| h k l | d (Å) | 2θ (°) | Peak's height (highest = 100) |
| --- | --- | --- | --- |
| 1 −1 0 | 4.954 | 17.89 | 52 |
| 1 −2 1 | 3.737 | 23.79 | 96 |
| 1 1 −2 | 3.553 | 25.04 | 90 |
| 1 1 1 | 3.464 | 25.70 | 100 |
| 1 0 2 | 3.422 | 26.02 | 51 |
| 1 −2 2 | 3.328 | 26.77 | 86 |

Mean square displacements in S33 at 300 K, in the learned potential (Å²)
| F | V | Sr |
| --- | --- | --- |
| 0.0277 | 0.0122 | 0.0153 |

Limits and warnings
Texture, absorption, anomalous scattering and diffuse scattering are left out.
The peaks' angles have no error bar, since the learned potential's relaxed structure is too far from DFT's for their lines to be compared.
The neutron pattern is the nuclei's alone, with no magnetic lines.
For these phonons DFT's structure of S33 was relaxed afresh in the learned potential, which changed it by 4.2% in volume and up to 0.83 Å in an atom's place. Only the thermal motion and expansion come from the result, which can differ from the search's structure too.
In S33 52% of the rms force at 600 K isn't harmonic, so its values at that temperature and above are rough.
For F in S33 43% of the rms force isn't harmonic at 300 K, so that element's motion is rough from there.
No separate long-range electric term is added to the phonons, so the splitting of longitudinal from transverse optical modes is missing at Γ and rough near it.


Relaxed in the learned potential, S33 has the same structure as S42 and S4, with no atom over 0.01 Å from its counterpart. So the
  thermal motion and expansion here are that one structure's, and can't tell those polymorphs apart.